# A shear to the peak of the stress for S1: K4CrIr2O8

Its self-consistent runs, the preliminary ones and those for corrections included. Energies and band edges depend on the cutoff and k-points, and different programs and functionals share no zero. A gap that is reported also takes in k-points off these meshes
| Program | Functional | Cutoff (eV) | Cell | Å³/atom | k-points | Energy (eV) | Band edges on its mesh (eV) | Pressure (GPa) | Largest force (eV/Å) |
| --- | --- | --- | --- | --- | --- | --- | --- | --- | --- |
| Our DFT code | r2scan+rvv10 (spin) | 500 | K8Cr2Ir4O16 | 17.651 | 13 | −75978.69231 |  | −0.274 | 0.7822 |
| Our DFT code | r2scan+rvv10 (spin) | 500 | K8Cr2Ir4O16 | 17.586 | 20 | −75978.71454 | 6.6844 7.1002 | 0.001 | 0.0066 |
| Our DFT code | r2scan+rvv10 (spin) | 500 | K8Cr2Ir4O16 | 17.586 | 68 | −75978.71456 | 6.6845 7.1001 | 0.001 | 0.0066 |
| Our DFT code | r2scan+rvv10 (spin) | 500 | K8Cr2Ir4O16 | 17.586 | 37 | −75978.71459 | 6.6813 7.1014 | 0.001 | 0.0066 |
| Our DFT code | r2scan+rvv10 (spin) | 500 | K8Cr2Ir4O16 | 17.586 | 36 | −75978.71218 | 6.6833 7.0980 | −0.008 | 0.0014 |
| Our DFT code | r2scan+rvv10 (spin) | 500 | K8Cr2Ir4O16 | 17.762 | 36 | −75978.70652 | 6.5888 6.9990 | −0.190 | 0.0008 |
| Our DFT code | r2scan+rvv10 (spin) | 500 | K8Cr2Ir4O16 | 17.762 | 36 | −75978.68355 | 6.5560 6.9621 | −0.659 | 0.0024 |
| Our DFT code | r2scan+rvv10 (spin) | 500 | K8Cr2Ir4O16 | 17.762 | 36 | −75978.70134 | 6.5998 7.0182 | −0.351 | 0.0008 |
| Our DFT code | r2scan+rvv10 (spin) | 500 | K8Cr2Ir4O16 | 17.586 | 36 | −75978.70984 | 6.6841 7.0986 | −0.007 | 0.0018 |
| Our DFT code | r2scan+rvv10 (spin) | 500 | K8Cr2Ir4O16 | 17.586 | 36 | −75978.70977 | 6.6828 7.0946 | −0.020 | 0.0004 |
| Our DFT code | r2scan+rvv10 (spin) | 500 | K8Cr2Ir4O16 | 17.571 | 36 | −75978.71287 | 6.6929 7.1063 | −0.001 | 0.0006 |
| Our DFT code | r2scan+rvv10 (spin) | 500 | K8Cr2Ir4O16 | 17.572 | 36 | −75978.71287 | 6.6926 7.1061 | 0.001 | 0.0013 |
| Our DFT code | r2scan+rvv10 (spin) | 500 | K8Cr2Ir4O16 | 17.530 | 36 | −75978.68670 | 6.7238 7.1296 | −0.026 | 0.0015 |
| Our DFT code | r2scan+rvv10 (spin) | 500 | K8Cr2Ir4O16 | 17.534 | 36 | −75978.68691 | 6.7207 7.1255 | −0.000 | 0.0013 |
| Our DFT code | r2scan+rvv10 (spin) | 500 | K8Cr2Ir4O16 | 17.536 | 36 | −75978.68693 | 6.7199 7.1248 | −0.000 | 0.0015 |
| Our DFT code | r2scan+rvv10 (spin) | 500 | K8Cr2Ir4O16 | 17.488 | 36 | −75978.61049 | 6.7620 7.1547 | −0.101 | 0.0016 |
| Our DFT code | r2scan+rvv10 (spin) | 500 | K8Cr2Ir4O16 | 17.427 | 36 | −75978.61073 | 6.7988 7.1928 | 0.002 | 0.0008 |
| Our DFT code | r2scan+rvv10 (spin) | 500 | K8Cr2Ir4O16 | 17.423 | 36 | −75978.61065 | 6.8011 7.1955 | 0.002 | 0.0008 |
| Our DFT code | r2scan+rvv10 (spin) | 500 | K8Cr2Ir4O16 | 17.311 | 36 | −75978.50314 |  | −0.076 | 0.0026 |
| Our DFT code | r2scan+rvv10 (spin) | 500 | K8Cr2Ir4O16 | 17.284 | 36 | −75978.50347 |  | −0.001 | 0.0024 |
| Our DFT code | r2scan+rvv10 (spin) | 500 | K8Cr2Ir4O16 | 17.144 | 36 | −75978.36169 |  | 0.055 | 0.0021 |
| Our DFT code | r2scan+rvv10 (spin) | 500 | K8Cr2Ir4O16 | 17.278 | 36 | −75978.37335 |  | −0.022 | 0.0009 |
| Our DFT code | r2scan+rvv10 (spin) | 500 | K8Cr2Ir4O16 | 17.276 | 36 | −75978.37604 |  | 0.002 | 0.0018 |
| Our DFT code | r2scan+rvv10 (spin) | 500 | K8Cr2Ir4O16 | 17.320 | 36 | −75978.38011 |  | 0.006 | 0.0008 |
| Our DFT code | r2scan+rvv10 (spin) | 500 | K8Cr2Ir4O16 | 17.394 | 36 | −75978.38472 |  | −0.010 | 0.0019 |
| Our DFT code | r2scan+rvv10 (spin) | 500 | K8Cr2Ir4O16 | 17.414 | 36 | −75978.38598 |  | 0.002 | 0.0015 |
| Our DFT code | r2scan+rvv10 (spin) | 500 | K8Cr2Ir4O16 | 17.428 | 36 | −75978.38661 |  | −0.001 | 0.0007 |
| Our DFT code | r2scan+rvv10 (spin) | 500 | K8Cr2Ir4O16 | 17.558 | 36 | −75978.25211 |  | −0.285 | 0.0006 |
| Our DFT code | r2scan+rvv10 (spin) | 500 | K8Cr2Ir4O16 | 17.447 | 36 | −75978.25259 |  | 0.006 | 0.0021 |
| Our DFT code | r2scan+rvv10 (spin) | 500 | K8Cr2Ir4O16 | 17.560 | 36 | −75978.27102 |  | 0.014 | 0.0022 |
| Our DFT code | r2scan+rvv10 (spin) | 500 | K8Cr2Ir4O16 | 17.574 | 36 | −75978.27339 |  | −0.011 | 0.0011 |
| Our DFT code | r2scan+rvv10 (spin) | 500 | K8Cr2Ir4O16 | 17.562 | 36 | −75978.27252 |  | −0.003 | 0.0006 |
| Our DFT code | r2scan+rvv10 (spin) | 500 | K8Cr2Ir4O16 | 17.562 | 36 | −75978.27247 |  | −0.000 | 0.0015 |
| Our DFT code | r2scan+rvv10 (spin) | 500 | K8Cr2Ir4O16 | 17.674 | 36 | −75978.09340 |  | −0.382 | 0.0014 |
| Our DFT code | r2scan+rvv10 (spin) | 500 | K8Cr2Ir4O16 | 17.552 | 36 | −75978.09777 |  | −0.019 | 0.0013 |
| Our DFT code | r2scan+rvv10 (spin) | 500 | K8Cr2Ir4O16 | 17.556 | 36 | −75978.09957 |  | 0.006 | 0.0009 |
| Our DFT code | r2scan+rvv10 (spin) | 500 | K8Cr2Ir4O16 | 17.557 | 36 | −75978.09997 |  | 0.003 | 0.0006 |
| Our DFT code | r2scan+rvv10 (spin) | 500 | K8Cr2Ir4O16 | 17.547 | 36 | −75977.85762 |  | −0.105 | 0.0027 |
| Our DFT code | r2scan+rvv10 (spin) | 500 | K8Cr2Ir4O16 | 17.486 | 36 | −75977.84059 |  | 0.049 | 0.0017 |
| Our DFT code | r2scan+rvv10 (spin) | 500 | K8Cr2Ir4O16 | 17.507 | 36 | −75977.84569 |  | 0.003 | 0.0020 |
| Our DFT code | r2scan+rvv10 (spin) | 500 | K8Cr2Ir4O16 | 17.515 | 36 | −75977.84588 |  | −0.017 | 0.0007 |
| Our DFT code | r2scan+rvv10 (spin) | 500 | K8Cr2Ir4O16 | 17.517 | 36 | −75977.84441 |  | −0.016 | 0.0011 |
| Our DFT code | r2scan+rvv10 (spin) | 500 | K8Cr2Ir4O16 | 17.514 | 36 | −75977.84339 |  | −0.005 | 0.0018 |
| Our DFT code | r2scan+rvv10 (spin) | 500 | K8Cr2Ir4O16 | 17.466 | 36 | −75977.50930 |  | −0.148 | 0.0014 |
| Our DFT code | r2scan+rvv10 (spin) | 500 | K8Cr2Ir4O16 | 17.375 | 36 | −75977.47740 |  | 0.051 | 0.0005 |
| Our DFT code | r2scan+rvv10 (spin) | 500 | K8Cr2Ir4O16 | 17.368 | 36 | −75977.46824 |  | −0.045 | 0.0021 |
| Our DFT code | r2scan+rvv10 (spin) | 500 | K8Cr2Ir4O16 | 17.329 | 36 | −75977.45494 |  | −0.041 | 0.0008 |
| Our DFT code | r2scan+rvv10 (spin) | 500 | K8Cr2Ir4O16 | 17.305 | 36 | −75977.45041 |  | −0.010 | 0.0027 |
| Our DFT code | r2scan+rvv10 (spin) | 500 | K8Cr2Ir4O16 | 17.083 | 36 | −75977.03273 |  | −0.487 | 0.0017 |
| Our DFT code | r2scan+rvv10 (spin) | 500 | K8Cr2Ir4O16 | 16.734 | 36 | −75976.96690 |  | −0.208 | 0.0011 |
| Our DFT code | r2scan+rvv10 (spin) | 500 | K8Cr2Ir4O16 | 16.399 | 36 | −75976.90132 |  | 0.028 | 0.0018 |
| Our DFT code | r2scan+rvv10 (spin) | 500 | K8Cr2Ir4O16 | 16.100 | 36 | −75976.83593 |  | 0.139 | 0.0024 |
| Our DFT code | r2scan+rvv10 (spin) | 500 | K8Cr2Ir4O16 | 16.000 | 36 | −75976.83354 |  | 0.495 | 0.0020 |
| Our DFT code | r2scan+rvv10 (spin) | 500 | K8Cr2Ir4O16 | 16.110 | 36 | −75976.86600 |  | 0.217 | 0.0008 |
| Our DFT code | r2scan+rvv10 (spin) | 500 | K8Cr2Ir4O16 | 16.036 | 36 | −75976.82880 |  | −0.049 | 0.0021 |
| Our DFT code | r2scan+rvv10 (spin) | 500 | K8Cr2Ir4O16 | 16.130 | 36 | −75976.85016 |  | −0.067 | 0.0008 |
| Our DFT code | r2scan+rvv10 (spin) | 500 | K8Cr2Ir4O16 | 16.097 | 36 | −75976.84974 |  | 0.046 | 0.0019 |
| Our DFT code | r2scan+rvv10 (spin) | 500 | K8Cr2Ir4O16 | 16.107 | 36 | −75976.85024 |  | 0.010 | 0.0020 |
| Our DFT code | r2scan+rvv10 (spin) | 500 | K8Cr2Ir4O16 | 17.411 | 36 | −75977.65588 |  | 0.047 | 0.0007 |
| Our DFT code | r2scan+rvv10 (spin) | 500 | K8Cr2Ir4O16 | 17.440 | 36 | −75977.66484 |  | 0.009 | 0.0023 |
| Our DFT code | r2scan+rvv10 (spin) | 500 | K8Cr2Ir4O16 | 17.451 | 36 | −75977.66921 |  | 0.003 | 0.0003 |
| Our DFT code | r2scan+rvv10 (spin) | 500 | K8Cr2Ir4O16 | 17.196 | 36 | −75977.24110 |  | −0.199 | 0.0012 |
| Our DFT code | r2scan+rvv10 (spin) | 500 | K8Cr2Ir4O16 | 17.028 | 36 | −75977.20213 |  | −0.098 | 0.0017 |
| Our DFT code | r2scan+rvv10 (spin) | 500 | K8Cr2Ir4O16 | 16.870 | 36 | −75977.16716 |  | 0.038 | 0.0007 |
| Our DFT code | r2scan+rvv10 (spin) | 500 | K8Cr2Ir4O16 | 16.825 | 36 | −75977.15445 |  | 0.002 | 0.0016 |
| Our DFT code | r2scan+rvv10 (spin) | 500 | K8Cr2Ir4O16 | 16.801 | 36 | −75977.14488 |  | −0.001 | 0.0016 |
| Our DFT code | r2scan+rvv10 (spin) | 500 | K8Cr2Ir4O16 | 17.379 | 36 | −75977.56157 |  | 0.018 | 0.0020 |
| Our DFT code | r2scan+rvv10 (spin) | 500 | K8Cr2Ir4O16 | 17.393 | 36 | −75977.56612 |  | 0.004 | 0.0021 |
| Our DFT code | r2scan+rvv10 (spin) | 500 | K8Cr2Ir4O16 | 17.058 | 36 | −75977.29538 |  | 0.060 | 0.0005 |
| Our DFT code | r2scan+rvv10 (spin) | 500 | K8Cr2Ir4O16 | 17.084 | 36 | −75977.30162 |  | −0.002 | 0.0020 |
| Our DFT code | r2scan+rvv10 (spin) | 500 | K8Cr2Ir4O16 | 17.108 | 36 | −75977.30771 |  | −0.001 | 0.0018 |
| Our DFT code | r2scan+rvv10 (spin) | 500 | K8Cr2Ir4O16 | 17.128 | 36 | −75977.31413 |  | 0.001 | 0.0015 |
